# Excerpts of the DFT runs: Cs6SrCaEuHg2PbCl18

Calculated with VASP (r²SCAN+rVV10).

The nominal charges in Cs6SrCaEuHg2PbCl18 are Cs +1, Sr +2, Ca +2, Eu +2, Hg +2, Pb +2 and Cl -1.

VASP, the last line of OSZICAR for every state that had DFT:
polymorph F1, state F1-1, 60 atoms: 1 F= -.10960206E+04 E0= -.10959927E+04  d E =-.558994E-01  mag=    13.4356
    E0 / atoms = -1095.99270 / 60 = -18.26655 eV
polymorph F1, state F1-441, 60 atoms: 1 F= -.10959662E+04 E0= -.10959312E+04  d E =-.698960E-01  mag=    13.3173
    E0 / atoms = -1095.93120 / 60 = -18.26552 eV
polymorph F4, state F4-1, 60 atoms: 1 F= -.10959521E+04 E0= -.10959175E+04  d E =-.691596E-01  mag=    13.3409
    E0 / atoms = -1095.91750 / 60 = -18.26529 eV
polymorph F2, state F2-1, 60 atoms: 1 F= -.10958618E+04 E0= -.10958373E+04  d E =-.489687E-01  mag=    13.3346
    E0 / atoms = -1095.83730 / 60 = -18.26395 eV
polymorph F3, state F3-358, 60 atoms: 1 F= -.10957875E+04 E0= -.10957549E+04  d E =-.651693E-01  mag=    13.2192
    E0 / atoms = -1095.75490 / 60 = -18.26258 eV
polymorph F3, state F3-32, 60 atoms: 1 F= -.10957729E+04 E0= -.10957481E+04  d E =-.495873E-01  mag=    13.4613
    E0 / atoms = -1095.74810 / 60 = -18.26247 eV
polymorph F3, state F3-1, 60 atoms: 1 F= -.10957708E+04 E0= -.10957401E+04  d E =-.614057E-01  mag=    13.3362
    E0 / atoms = -1095.74010 / 60 = -18.26234 eV
polymorph F2, state F2-161, 60 atoms: 1 F= -.10957327E+04 E0= -.10957069E+04  d E =-.515366E-01  mag=    13.3474
    E0 / atoms = -1095.70690 / 60 = -18.26178 eV
polymorph F2, state F2-392, 60 atoms: 1 F= -.10956600E+04 E0= -.10956358E+04  d E =-.483614E-01  mag=    13.3440
    E0 / atoms = -1095.63580 / 60 = -18.26060 eV
polymorph F1, state F1-1535, 60 atoms: 1 F= -.10955746E+04 E0= -.10955418E+04  d E =-.656921E-01  mag=    13.4600
    E0 / atoms = -1095.54180 / 60 = -18.25903 eV
polymorph F1, state F1-2747, 60 atoms: 1 F= -.10955294E+04 E0= -.10954902E+04  d E =-.784736E-01  mag=    13.4241
    E0 / atoms = -1095.49020 / 60 = -18.25817 eV
polymorph F2, state F2-721, 60 atoms: 1 F= -.10955101E+04 E0= -.10954854E+04  d E =-.493655E-01  mag=    13.3424
    E0 / atoms = -1095.48540 / 60 = -18.25809 eV
polymorph F4, state F4-316, 60 atoms: 1 F= -.10955090E+04 E0= -.10954763E+04  d E =-.654152E-01  mag=    13.3962
    E0 / atoms = -1095.47630 / 60 = -18.25794 eV
polymorph S1425, state S1425, 60 atoms: 1 F= -.10954524E+04 E0= -.10954190E+04  d E =-.668368E-01  mag=    13.4538
    E0 / atoms = -1095.41900 / 60 = -18.25698 eV
polymorph F3, state F3-1010, 60 atoms: 1 F= -.10954436E+04 E0= -.10954150E+04  d E =-.572066E-01  mag=    13.4119
    E0 / atoms = -1095.41500 / 60 = -18.25692 eV
polymorph S1452, state S1452, 60 atoms: 1 F= -.10953847E+04 E0= -.10953538E+04  d E =-.617937E-01  mag=    13.5375
    E0 / atoms = -1095.35380 / 60 = -18.25590 eV
polymorph F4, state F4-49, 60 atoms: 1 F= -.10952065E+04 E0= -.10951727E+04  d E =-.675580E-01  mag=    13.3558
    E0 / atoms = -1095.17270 / 60 = -18.25288 eV
polymorph F1, state F1-SQS, 60 atoms: 1 F= -.10951831E+04 E0= -.10951575E+04  d E =-.512539E-01  mag=    13.6407
    E0 / atoms = -1095.15750 / 60 = -18.25263 eV
polymorph F4, state F4-767, 60 atoms: 1 F= -.10948993E+04 E0= -.10948701E+04  d E =-.583684E-01  mag=    13.7579
    E0 / atoms = -1094.87010 / 60 = -18.24784 eV
polymorph S508, state S508, 60 atoms: 1 F= -.10946026E+04 E0= -.10945746E+04  d E =-.559245E-01  mag=    12.5762
    E0 / atoms = -1094.57460 / 60 = -18.24291 eV
polymorph S1289, state S1289, 60 atoms: 1 F= -.10945309E+04 E0= -.10945050E+04  d E =-.517726E-01  mag=    12.0046
    E0 / atoms = -1094.50500 / 60 = -18.24175 eV
polymorph S2406, state S2406, 30 atoms: 1 F= -.54715121E+03 E0= -.54713967E+03  d E =-.230741E-01  mag=     6.9306
    E0 / atoms = -547.13967 / 30 = -18.23799 eV
The same for the competing phases that are in no reaction up to 1200 K:
CaCl4Sr, 6 atoms: 1 F= -.71029011E+02 E0= -.71029011E+02  d E =-.567687E-21
    E0 / atoms = -71.02901 / 6 = -11.83817 eV
Cl2Pb (a lone molecule), 3 atoms: 1 F= -.69299602E+02 E0= -.69299602E+02  d E =-.402453E-30
    E0 / atoms = -69.29960 / 3 = -23.09987 eV
ClCs (a lone molecule), 2 atoms: 1 F= -.34589168E+02 E0= -.34589168E+02  d E =-.115801E-23
    E0 / atoms = -34.58917 / 2 = -17.29458 eV
Cl3Eu (a lone molecule), 4 atoms: 1 F= -.62400734E+02 E0= -.62400734E+02  d E =-.374177E-21  mag=     6.0000
    E0 / atoms = -62.40073 / 4 = -15.60018 eV

VASP's OSZICAR for state F1-1:
       N       E                     dE             d eps       ncg     rms           ort
SDA:   1    -0.109442611556E+04   -0.10944E+04    0.00000E+00  2088   0.488E+01   0.000E+00
CGA:   2    -0.109511186005E+04   -0.68574E+00   -0.66800E+00  2088   0.742E+01  -0.976E-01
CGA:   3    -0.109556337112E+04   -0.45151E+00   -0.50310E+00  2088   0.242E+01  -0.565E+00
CGA:   4    -0.109575157398E+04   -0.18820E+00   -0.18513E+00  2088   0.148E+01   0.133E-01
CGA:   5    -0.109587263709E+04   -0.12106E+00   -0.12101E+00  2088   0.114E+01  -0.157E-02
CGA:   6    -0.109591614943E+04   -0.43512E-01   -0.43481E-01  2088   0.399E+00  -0.366E-02
CGA:   7    -0.109594772034E+04   -0.31571E-01   -0.31359E-01  2088   0.388E+00  -0.202E-02
CGA:   8    -0.109597080012E+04   -0.23080E-01   -0.23140E-01  2088   0.137E+00  -0.475E-02
CGA:   9    -0.109598050780E+04   -0.97077E-02   -0.97486E-02  2088   0.100E+00  -0.900E-03
CGA:  10    -0.109599024867E+04   -0.97409E-02   -0.95394E-02  2088   0.862E-01   0.118E-03
CGA:  11    -0.109599636611E+04   -0.61174E-02   -0.63331E-02  2088   0.449E-01   0.557E-03
CGA:  12    -0.109600059302E+04   -0.42269E-02   -0.40079E-02  2088   0.193E-01  -0.859E-04
CGA:  13    -0.109600270097E+04   -0.21080E-02   -0.21104E-02  2088   0.123E-01   0.480E-03
CGA:  14    -0.109600456872E+04   -0.18677E-02   -0.18576E-02  2088   0.132E-01   0.331E-03
CGA:  15    -0.109600664220E+04   -0.20735E-02   -0.20705E-02  2088   0.142E-01   0.920E-04
CGA:  16    -0.109600841547E+04   -0.17733E-02   -0.17738E-02  2088   0.205E-01  -0.239E-03
CGA:  17    -0.109600989653E+04   -0.14811E-02   -0.15011E-02  2088   0.125E-01  -0.150E-03
CGA:  18    -0.109601199091E+04   -0.20944E-02   -0.20987E-02  2088   0.128E-01  -0.683E-04
CGA:  19    -0.109601396343E+04   -0.19725E-02   -0.19653E-02  2088   0.161E-01   0.226E-03
CGA:  20    -0.109601525299E+04   -0.12896E-02   -0.12917E-02  2088   0.137E-01   0.888E-04
CGA:  21    -0.109601681485E+04   -0.15619E-02   -0.15636E-02  2088   0.893E-02   0.181E-03
CGA:  22    -0.109601804047E+04   -0.12256E-02   -0.12255E-02  2088   0.848E-02   0.123E-04
CGA:  23    -0.109601875301E+04   -0.71254E-03   -0.71704E-03  2088   0.676E-02   0.634E-04
CGA:  24    -0.109601937344E+04   -0.62043E-03   -0.62042E-03  2088   0.383E-02   0.284E-04
CGA:  25    -0.109601981764E+04   -0.44420E-03   -0.44421E-03  2088   0.274E-02   0.966E-04
CGA:  26    -0.109602007067E+04   -0.25303E-03   -0.25407E-03  2088   0.256E-02   0.461E-04
CGA:  27    -0.109602031631E+04   -0.24563E-03   -0.24712E-03  2088   0.156E-02   0.776E-04
CGA:  28    -0.109602052255E+04   -0.20624E-03   -0.20579E-03  2088   0.129E-02   0.277E-04
CGA:  29    -0.109602062643E+04   -0.10388E-03   -0.10464E-03  2088   0.994E-03   0.194E-04
   1 F= -.10960206E+04 E0= -.10959927E+04  d E =-.558994E-01  mag=    13.4356

VASP's OUTCAR for state F1-1, positions and forces, with the atoms in the order Cl Cl Cl Cl Cl Cl Cl Cl Cl Cl Cl Cl Cl Cl Cl Cl Cl Cl Cl Cl Cl Cl Cl Cl Cl Cl Cl Cl Cl Cl Cl Cl Cl Cl Cl Cl Ca Ca Sr Sr Cs Cs Cs Cs Cs Cs Cs Cs Cs Cs Cs Cs Eu Eu Hg Hg Hg Hg Pb Pb:
 POSITION                                       TOTAL-FORCE (eV/Angst)
 -----------------------------------------------------------------------------------
      1.29047      2.50473     22.17786         0.001621     -0.001621     -0.020740
      6.23310      2.43790      0.08599        -0.005623     -0.005623      0.007632
      1.91746      5.71266      5.51297         0.000044      0.000044      0.001189
      5.69162      5.69399     16.63812         0.000013     -0.000013     -0.009580
      0.00000      0.00000     19.29553         0.000000      0.000000     -0.096059
      3.79520      3.79520      2.83527         0.000000      0.000000      0.002371
      5.09980      6.28581     11.08406         0.000223     -0.000223      0.009390
      5.08567      1.29047     22.17786         0.001621      0.001621     -0.020740
      5.69293      1.89773     27.77951        -0.000014     -0.000014      0.005148
      5.71266      5.67295      5.51297         0.000044     -0.000044      0.001189
      3.79520      3.79520      8.23843         0.000000      0.000000      0.009171
      0.00000      0.00000     25.01223         0.000000      0.000000     -0.070603
      2.43790      1.35730      0.08599        -0.005623      0.005623      0.007632
      1.30459      5.09980     11.08406         0.000223      0.000223      0.009390
      1.89642      5.69162     16.63812         0.000013      0.000013     -0.009580
      1.89773      1.89747     27.77951        -0.000014      0.000014      0.005148
      0.00000      0.00000     30.50823         0.000000      0.000000      0.065945
      3.79520      3.79520     13.99081         0.000000      0.000000      0.048564
      6.29994      5.08567     22.17786        -0.001621      0.001621     -0.020740
      1.35730      5.15250      0.08599         0.005623      0.005623      0.007632
      5.67295      1.87774      5.51297        -0.000044     -0.000044      0.001189
      1.89879      1.89642     16.63812        -0.000013      0.000013     -0.009580
      3.79520      3.79520     19.29553         0.000000      0.000000     -0.096059
      0.00000      0.00000      2.83527         0.000000      0.000000      0.002371
      2.49061      1.30459     11.08406        -0.000223      0.000223      0.009390
      2.50473      6.29994     22.17786        -0.001621     -0.001621     -0.020740
      1.89747      5.69267     27.77951         0.000014      0.000014      0.005148
      1.87774      1.91746      5.51297        -0.000044      0.000044      0.001189
      0.00000      0.00000      8.23843         0.000000      0.000000      0.009171
      3.79520      3.79520     25.01223         0.000000      0.000000     -0.070603
      5.15250      6.23310      0.08599         0.005623     -0.005623      0.007632
      6.28581      2.49061     11.08406        -0.000223     -0.000223      0.009390
      5.69399      1.89879     16.63812        -0.000013     -0.000013     -0.009580
      5.69267      5.69293     27.77951         0.000014     -0.000014      0.005148
      3.79520      3.79520     30.50823         0.000000      0.000000      0.065945
      0.00000      0.00000     13.99081         0.000000      0.000000      0.048564
      3.79520      3.79520      5.57163         0.000000      0.000000     -0.004070
      0.00000      0.00000      5.57163         0.000000      0.000000     -0.004070
      3.79520      3.79520     11.14993         0.000000      0.000000     -0.010202
      0.00000      0.00000     11.14993         0.000000      0.000000     -0.010202
      3.79520      0.00000     19.14497         0.000000      0.000000      0.006011
      0.00000      3.79520      3.03551         0.000000      0.000000     -0.003122
      0.00000      3.79520      8.17280         0.000000      0.000000     -0.004169
      3.79520      0.00000     25.18318         0.000000      0.000000      0.023108
      3.79520      0.00000     30.14699         0.000000      0.000000     -0.018855
      0.00000      3.79520     14.19248         0.000000      0.000000     -0.001601
      0.00000      3.79520     19.14497         0.000000      0.000000      0.006011
      3.79520      0.00000      3.03551         0.000000      0.000000     -0.003122
      3.79520      0.00000      8.17280         0.000000      0.000000     -0.004169
      0.00000      3.79520     25.18318         0.000000      0.000000      0.023108
      0.00000      3.79520     30.14699         0.000000      0.000000     -0.018855
      3.79520      0.00000     14.19248         0.000000      0.000000     -0.001601
      0.00000      0.00000      0.01810         0.000000      0.000000     -0.001171
      3.79520      3.79520      0.01810         0.000000      0.000000     -0.001171
      0.00000      0.00000     27.67515         0.000000      0.000000      0.001491
      3.79520      3.79520     16.66250         0.000000      0.000000      0.005382
      3.79520      3.79520     27.67515         0.000000      0.000000      0.001491
      0.00000      0.00000     16.66250         0.000000      0.000000      0.005382
      0.00000      0.00000     22.15773         0.000000      0.000000      0.061731
      3.79520      3.79520     22.15773         0.000000      0.000000      0.061731
 -----------------------------------------------------------------------------------
    total drift:                               -0.000000      0.000000      0.010749
